# A search for the first reaction for S1: SrVPo3

Its self-consistent runs, the preliminary ones and those for corrections included. Energies and band edges depend on the program, functional, cutoff and k-points. VASP's pressures are less well converged than its energies
| Program | Functional | Cutoff (eV) | Cell | Å³/atom | k-points | Energy (eV) | Pressure (GPa) | Largest force (eV/Å) |
| --- | --- | --- | --- | --- | --- | --- | --- | --- |
| VASP | r2scan+rvv10 (spin) | 500 | Sr1Po1 | 40.395 | 8 | −81.87916 |  | 0.0000 |
| VASP | r2scan+rvv10 | 600 | Sr1Po1 | 39.592 | 8 | −81.88693 | 0.033 | 0.0000 |
| VASP | r2scan+rvv10 | 600 | Sr1Po1 | 39.592 | 16 | −81.90217 | −0.034 | 0.0000 |
| VASP | r2scan+rvv10 (spin) | 500 | V4Po8 | 28.628 | 4 | −536.86711 |  | 0.2379 |
| VASP | r2scan+rvv10 (spin) | 600 | V4Po8 | 28.554 | 4 | −536.98941 | 0.060 | 0.0219 |
| VASP | r2scan+rvv10 (spin) | 600 | V4Po8 | 28.554 | 15 | −536.99024 | 0.012 | 0.0282 |
| VASP | r2scan+rvv10 | 500 | V4Po8 | 28.554 | 6 | −530.36504 |  | 1.0156 |
| VASP | r2scan+rvv10 (spin) | 500 | V4Po8 | 28.554 | 6 | −536.88102 |  | 0.0296 |
| VASP | r2scan+rvv10 (spin) | 500 | V4Po8 | 28.554 | 14 | −536.61860 |  | 0.0142 |
| VASP | r2scan+rvv10 (spin) | 500 | V8Po16 | 28.554 | 9 | −1073.54054 |  | 0.1148 |
| VASP | r2scan+rvv10 (spin) | 600 | V4Po8 | 28.554 | 8 | −536.98923 | 0.012 | 0.0292 |
| VASP | r2scan+rvv10 (spin) | 500 | Sr2Po4 | 38.914 | 6 | −281.09069 |  | 0.0006 |
| VASP | r2scan+rvv10 | 600 | Sr2Po4 | 37.477 | 6 | −281.14522 | −0.000 | 0.0011 |
| VASP | r2scan+rvv10 | 600 | Sr2Po4 | 37.477 | 18 | −281.13115 | 0.014 | 0.0088 |
| VASP | r2scan+rvv10 (spin) | 500 | V3Po4 | 28.511 | 9 | −283.19973 |  | 0.9587 |
| VASP | r2scan+rvv10 (spin) | 600 | V3Po4 | 26.646 | 18 | −284.64786 | −0.030 | 0.0157 |
| VASP | r2scan+rvv10 (spin) | 600 | V3Po4 | 26.617 | 18 | −284.64780 | 0.006 | 0.0231 |
| VASP | r2scan+rvv10 | 500 | V3Po4 | 26.617 | 40 | −281.24359 |  | 0.8773 |
| VASP | r2scan+rvv10 (spin) | 500 | V3Po4 | 26.617 | 40 | −284.56317 |  | 0.0350 |
| VASP | r2scan+rvv10 (spin) | 500 | V3Po4 | 26.617 | 40 | −284.45418 |  | 0.1700 |
| VASP | r2scan+rvv10 (spin) | 500 | V3Po4 | 26.617 | 40 | −284.36037 |  | 0.3072 |
| VASP | r2scan+rvv10 (spin) | 500 | V6Po8 | 26.617 | 38 | −568.94506 |  | 0.1247 |
| VASP | r2scan+rvv10 (spin) | 500 | V3Po4 | 26.617 | 43 | −284.56365 |  | 0.0308 |
| VASP | r2scan+rvv10 (spin) | 500 | V6Po8 | 26.617 | 31 | −568.95867 |  | 0.1544 |
| VASP | r2scan+rvv10 (spin) | 500 | V3Po4 | 26.617 | 61 | −284.56230 |  | 0.0282 |
| VASP | r2scan+rvv10 (spin) | 500 | V6Po8 | 26.617 | 38 | −568.94620 |  | 0.1420 |
| VASP | r2scan+rvv10 (spin) | 500 | V3Po4 | 26.617 | 43 | −284.56114 |  | 0.0392 |
| VASP | r2scan+rvv10 (spin) | 500 | V6Po8 | 26.617 | 38 | −568.86718 |  | 0.2037 |
| VASP | r2scan+rvv10 (spin) | 600 | V3Po4 | 26.617 | 72 | −284.62856 | 0.058 | 0.0271 |
| VASP | r2scan+rvv10 (spin) | 500 | V3Po4 | 28.511 | 40 | −283.21820 |  | 0.9643 |
| VASP | r2scan+rvv10 (spin) | 500 | V3Po4 | 28.511 | 40 | −283.08979 |  | 1.0541 |
| VASP | r2scan+rvv10 (spin) | 500 | V6Po8 | 28.511 | 38 | −566.26378 |  | 1.0955 |
| VASP | r2scan+rvv10 (spin) | 500 | V3Po4 | 28.511 | 43 | −283.21058 |  | 0.9642 |
| VASP | r2scan+rvv10 (spin) | 500 | Po3 | 38.978 | 9 | −176.42415 |  | 0.1847 |
| VASP | r2scan+rvv10 | 600 | Po3 | 37.831 | 9 | −176.47221 | −0.032 | 0.0028 |
| VASP | r2scan+rvv10 | 600 | Po3 | 37.831 | 31 | −176.51426 | −0.193 | 0.0213 |
| VASP | r2scan+rvv10 (spin) | 500 | V4Po4 | 25.839 | 10 | −299.48182 |  | 0.2220 |
| VASP | r2scan+rvv10 (spin) | 600 | V4Po4 | 25.653 | 16 | −300.32328 | −0.036 | 0.0085 |
| VASP | r2scan+rvv10 (spin) | 600 | V4Po4 | 25.686 | 10 | −300.28099 | −0.003 | 0.0152 |
| VASP | r2scan+rvv10 (spin) | 600 | V4Po4 | 25.686 | 30 | −300.33574 | −0.078 | 0.0232 |
| VASP | r2scan+rvv10 | 500 | V4Po4 | 25.686 | 16 | −293.57395 |  | 0.0125 |
| VASP | r2scan+rvv10 (spin) | 500 | V4Po4 | 25.686 | 16 | −300.24510 |  | 0.0209 |
| VASP | r2scan+rvv10 (spin) | 500 | V4Po4 | 25.686 | 16 | −300.61330 |  | 0.0490 |
| VASP | r2scan+rvv10 (spin) | 500 | V4Po4 | 25.686 | 16 | −300.20946 |  | 0.0218 |
| VASP | r2scan+rvv10 (spin) | 500 | V4Po4 | 25.686 | 16 | −300.62070 |  | 0.0233 |
| VASP | r2scan+rvv10 (spin) | 500 | V8Po8 | 25.686 | 10 | −601.22456 |  | 0.0853 |
| VASP | r2scan+rvv10 (spin) | 500 | V4Po4 | 25.686 | 16 | −300.24394 |  | 0.0237 |
| VASP | r2scan+rvv10 (spin) | 500 | V8Po8 | 25.686 | 14 | −600.84614 |  | 0.3314 |
| VASP | r2scan+rvv10 (spin) | 500 | V4Po4 | 25.686 | 16 | −300.24357 |  | 0.0215 |
| VASP | r2scan+rvv10 (spin) | 500 | V8Po8 | 25.686 | 10 | −601.26138 |  | 0.1320 |
| VASP | r2scan+rvv10 (spin) | 500 | V8Po8 | 25.686 | 12 | −600.87977 |  | 0.3490 |
| VASP | r2scan+rvv10 (spin) | 500 | V4Po4 | 25.686 | 18 | −300.24545 |  | 0.0226 |
| VASP | r2scan+rvv10 (spin) | 600 | V4Po4 | 24.927 | 10 | −300.81699 | −0.015 | 0.0163 |
| VASP | r2scan+rvv10 (spin) | 600 | V4Po4 | 24.908 | 10 | −300.81683 | 0.021 | 0.0197 |
| VASP | r2scan+rvv10 (spin) | 600 | V8Po8 | 25.010 | 6 | −601.56287 | 0.000 | 0.0188 |
| VASP | r2scan+rvv10 (spin) | 600 | V4Po4 | 24.908 | 28 | −300.87982 | −0.046 | 0.0209 |
| VASP | r2scan+rvv10 (spin) | 500 | V4Po4 | 25.839 | 35 | −299.52265 |  | 0.2075 |
| VASP | r2scan+rvv10 (spin) | 500 | V4Po4 | 25.839 | 35 | −299.88333 |  | 0.2944 |
| VASP | r2scan+rvv10 (spin) | 500 | V4Po4 | 25.839 | 35 | −299.75794 |  | 0.2299 |
| VASP | r2scan+rvv10 (spin) | 500 | V4Po4 | 24.908 | 30 | −300.02662 |  | 0.0232 |
| VASP | r2scan+rvv10 (spin) | 500 | V4Po4 | 24.908 | 30 | −300.62161 |  | 0.0825 |
| VASP | r2scan+rvv10 (spin) | 500 | V4Po4 | 24.908 | 30 | −299.90205 |  | 0.0708 |
| VASP | r2scan+rvv10 (spin) | 500 | V4Po4 | 24.908 | 30 | −300.80373 |  | 0.0256 |
| VASP | r2scan+rvv10 (spin) | 500 | V8Po8 | 24.908 | 26 | −601.20390 |  | 0.1032 |
| VASP | r2scan+rvv10 (spin) | 500 | V4Po4 | 24.908 | 36 | −300.02218 |  | 0.0229 |
| VASP | r2scan+rvv10 (spin) | 500 | V8Po8 | 24.908 | 18 | −600.87418 |  | 0.6020 |
| VASP | r2scan+rvv10 (spin) | 500 | K6Cl5 | 34.375 | 8 | −99.92117 |  | 0.0998 |
| VASP | r2scan+rvv10 (spin) | 600 | K6Cl5 | 33.472 | 8 | −99.96918 | −0.010 | 0.0021 |
| VASP | r2scan+rvv10 | 500 | K6Cl5 | 33.472 | 10 | −99.70750 |  | 0.0521 |
| VASP | r2scan+rvv10 (spin) | 500 | K6Cl5 | 33.472 | 10 | −99.95143 |  | 0.0021 |
| VASP | r2scan+rvv10 (spin) | 600 | K6Cl5 | 33.472 | 24 | −99.97040 | 0.043 | 0.0023 |
| VASP | r2scan+rvv10 (spin) | 500 | Cl4K2 | 32.217 | 12 | −48.71531 |  | 0.0514 |
| VASP | r2scan+rvv10 | 600 | Cl4K2 | 30.913 | 9 | −48.74964 | −0.007 | 0.0246 |
| VASP | r2scan+rvv10 | 600 | Cl4K2 | 30.913 | 36 | −48.74955 | 0.051 | 0.0246 |
| VASP | r2scan+rvv10 (spin) | 500 | K1Cl1 | 31.008 | 8 | −18.44474 |  | 0.0000 |
| VASP | r2scan+rvv10 | 600 | K1Cl1 | 30.236 | 8 | −18.45050 | 0.006 | 0.0000 |
| VASP | r2scan+rvv10 | 600 | K1Cl1 | 30.236 | 20 | −18.45070 | 0.049 | 0.0000 |
| VASP | r2scan+rvv10 (spin) | 500 | K2Cl2 | 31.066 | 15 | −36.77317 |  | 0.0047 |
| VASP | r2scan+rvv10 | 600 | K2Cl2 | 30.262 | 12 | −36.78520 | 0.008 | 0.0012 |
| VASP | r2scan+rvv10 | 600 | K2Cl2 | 30.262 | 40 | −36.78557 | 0.052 | 0.0022 |
| VASP | r2scan+rvv10 (spin) | 500 | K4Cl4 | 31.226 | 10 | −73.54196 |  | 0.0143 |
| VASP | r2scan+rvv10 | 600 | K4Cl4 | 30.250 | 8 | −73.57086 | 0.040 | 0.0034 |
| VASP | r2scan+rvv10 | 600 | K4Cl4 | 30.250 | 24 | −73.57118 | 0.063 | 0.0037 |
| VASP | r2scan+rvv10 (spin) | 500 | K8Po12 | 40.905 | 4 | −785.91529 |  | 0.1569 |
| VASP | r2scan+rvv10 | 600 | K8Po12 | 39.630 | 4 | −786.06612 | −0.022 | 0.0180 |
| VASP | r2scan+rvv10 | 600 | K8Po12 | 39.630 | 14 | −786.14511 | −0.023 | 0.0942 |
| VASP | r2scan+rvv10 (spin) | 500 | K6Sr1Cl8 | 33.405 | 3 | −150.14359 |  | 0.0041 |
| VASP | r2scan+rvv10 | 600 | K6Sr1Cl8 | 32.358 | 3 | −150.19219 | 0.012 | 0.0016 |
| VASP | r2scan+rvv10 | 600 | K6Sr1Cl8 | 32.358 | 8 | −150.19370 | 0.053 | 0.0020 |
| VASP | r2scan+rvv10 (spin) | 500 | Sr2Po1Cl2 | 32.855 | 7 | −121.58242 |  | 0.0970 |
| VASP | r2scan+rvv10 | 600 | Sr2Po1Cl2 | 32.619 | 7 | −121.59389 | −0.025 | 0.0121 |
| VASP | r2scan+rvv10 | 600 | Sr2Po1Cl2 | 32.619 | 24 | −121.59482 | 0.015 | 0.0111 |
| VASP | r2scan+rvv10 (spin) | 500 | K8Sr1Po6 | 41.275 | 6 | −454.48837 |  | 0.0959 |
| VASP | r2scan+rvv10 | 600 | K8Sr1Po6 | 39.993 | 6 | −454.60512 | −0.016 | 0.0121 |
| VASP | r2scan+rvv10 | 600 | K8Sr1Po6 | 39.993 | 9 | −454.46608 | 0.025 | 0.0127 |
| VASP | r2scan+rvv10 (spin) | 500 | K2Po5 | 40.857 | 9 | −314.05240 |  | 0.3435 |
| VASP | r2scan+rvv10 | 600 | K2Po5 | 40.152 | 12 | −314.09973 | 0.013 | 0.0119 |
| VASP | r2scan+rvv10 | 600 | K2Po5 | 40.152 | 56 | −314.13140 | −0.011 | 0.0233 |
| VASP | r2scan+rvv10 (spin) | 500 | K4Sr8Cl20 | 27.751 | 5 | −392.36026 |  | 0.0306 |
| VASP | r2scan+rvv10 | 600 | K4Sr8Cl20 | 26.917 | 3 | −392.46130 | 0.002 | 0.0091 |
| VASP | r2scan+rvv10 | 600 | K4Sr8Cl20 | 26.917 | 11 | −392.46541 | 0.064 | 0.0070 |
| VASP | r2scan+rvv10 (spin) | 500 | K1Po4V2 | 34.251 | 9 | −277.91442 |  | 0.4411 |
| VASP | r2scan+rvv10 (spin) | 600 | K1Po4V2 | 32.901 | 13 | −278.09134 | 0.011 | 0.0172 |
| VASP | r2scan+rvv10 | 500 | K1Po4V2 | 32.901 | 40 | −276.51410 |  | 0.5994 |
| VASP | r2scan+rvv10 (spin) | 500 | K1Po4V2 | 32.901 | 40 | −277.99636 |  | 0.0314 |
| VASP | r2scan+rvv10 (spin) | 500 | K1Po4V2 | 32.901 | 40 | −277.56782 |  | 0.4444 |
| VASP | r2scan+rvv10 (spin) | 500 | K2Po8V4 | 32.901 | 32 | −555.46349 |  | 0.3753 |
| VASP | r2scan+rvv10 (spin) | 500 | K1Po4V2 | 32.901 | 40 | −277.99764 |  | 0.0302 |
| VASP | r2scan+rvv10 (spin) | 500 | K2Po8V4 | 32.901 | 24 | −555.99400 |  | 0.0277 |
| VASP | r2scan+rvv10 (spin) | 500 | K2Po8V4 | 32.901 | 20 | −555.91181 |  | 0.1509 |
| VASP | r2scan+rvv10 (spin) | 500 | K2Po8V4 | 32.901 | 32 | −555.52954 |  | 0.3190 |
| VASP | r2scan+rvv10 (spin) | 500 | K2Po8V4 | 32.901 | 20 | −555.27230 |  | 0.4441 |
| VASP | r2scan+rvv10 (spin) | 600 | K1Po4V2 | 32.901 | 58 | −278.04946 | 0.051 | 0.0350 |
| VASP | r2scan+rvv10 (spin) | 500 | K12Po2Cl8 | 34.911 | 6 | −303.33401 |  | 0.1229 |
| VASP | r2scan+rvv10 | 600 | K12Po2Cl8 | 34.021 | 6 | −303.45473 | 0.006 | 0.0125 |
| VASP | r2scan+rvv10 | 600 | K12Po2Cl8 | 34.021 | 14 | −303.45705 | 0.037 | 0.0146 |
| VASP | r2scan+rvv10 (spin) | 500 | K4Sr2Cl8 | 27.548 | 8 | −153.25527 |  | 0.0559 |
| VASP | r2scan+rvv10 | 600 | K4Sr2Cl8 | 26.678 | 6 | −153.32015 | −0.010 | 0.0107 |
| VASP | r2scan+rvv10 | 600 | K4Sr2Cl8 | 26.678 | 22 | −153.32422 | 0.054 | 0.0103 |
| VASP | r2scan+rvv10 (spin) | 500 | K4Po4 | 38.223 | 8 | −274.97353 |  | 0.0931 |
| VASP | r2scan+rvv10 | 600 | K4Po4 | 36.677 | 8 | −275.04598 | 0.027 | 0.0065 |
| VASP | r2scan+rvv10 | 600 | K4Po4 | 36.677 | 22 | −274.99162 | 0.022 | 0.0820 |
| VASP | r2scan+rvv10 (spin) | 500 | V5Po8 | 29.271 | 6 | −552.25699 |  | 0.0520 |
| VASP | r2scan+rvv10 (spin) | 600 | V5Po8 | 27.754 | 10 | −552.44936 | 0.031 | 0.0137 |
| VASP | r2scan+rvv10 | 500 | V5Po8 | 27.754 | 14 | −548.01257 |  | 0.1448 |
| VASP | r2scan+rvv10 (spin) | 500 | V5Po8 | 27.754 | 14 | −552.33234 |  | 0.0359 |
| VASP | r2scan+rvv10 (spin) | 500 | V5Po8 | 27.754 | 14 | −552.10359 |  | 0.0287 |
| VASP | r2scan+rvv10 (spin) | 500 | V5Po8 | 27.754 | 14 | −552.19665 |  | 0.1066 |
| VASP | r2scan+rvv10 (spin) | 500 | V5Po8 | 27.754 | 14 | −552.16216 |  | 0.1431 |
| VASP | r2scan+rvv10 (spin) | 500 | V5Po8 | 27.754 | 27 | −552.21272 |  | 0.1804 |
| VASP | r2scan+rvv10 (spin) | 500 | V10Po16 | 27.754 | 7 | −1104.35073 |  | 0.3930 |
| VASP | r2scan+rvv10 (spin) | 500 | V5Po8 | 27.754 | 14 | −552.33450 |  | 0.0494 |
| VASP | r2scan+rvv10 (spin) | 500 | V10Po16 | 27.754 | 7 | −1104.21402 |  | 0.3371 |
| VASP | r2scan+rvv10 (spin) | 600 | V5Po8 | 27.754 | 24 | −552.45016 | 0.008 | 0.0392 |
| VASP | r2scan+rvv10 (spin) | 500 | K8Po12 | 40.274 | 5 | −785.74847 |  | 0.2193 |
| VASP | r2scan+rvv10 | 600 | K8Po12 | 39.038 | 5 | −786.19659 | −0.040 | 0.0080 |
| VASP | r2scan+rvv10 | 600 | K8Po12 | 39.038 | 12 | −785.59445 | 0.225 | 0.0224 |
| VASP | r2scan+rvv10 | 600 | K8Po12 | 39.038 | 16 | −785.70728 | 0.221 | 0.0278 |
| VASP | r2scan+rvv10 | 600 | K8Po12 | 39.208 | 16 | −786.21371 | 0.019 | 0.0162 |
| VASP | r2scan+rvv10 (spin) | 500 | K1V1Po2 | 33.582 | 8 | −143.77436 |  | 0.0328 |
| VASP | r2scan+rvv10 (spin) | 600 | K1V1Po2 | 31.664 | 10 | −143.85030 | −0.009 | 0.0091 |
| VASP | r2scan+rvv10 | 500 | K1V1Po2 | 31.664 | 32 | −142.58735 |  | 0.2103 |
| VASP | r2scan+rvv10 (spin) | 500 | K1V1Po2 | 31.664 | 32 | −143.81365 |  | 0.0214 |
| VASP | r2scan+rvv10 (spin) | 500 | K2V2Po4 | 31.664 | 46 | −287.51248 |  | 0.1434 |
| VASP | r2scan+rvv10 (spin) | 500 | K1V1Po2 | 31.664 | 35 | −143.81322 |  | 0.0145 |
| VASP | r2scan+rvv10 (spin) | 500 | K2V2Po4 | 31.664 | 16 | −287.61966 |  | 0.0138 |
| VASP | r2scan+rvv10 (spin) | 500 | K2V2Po4 | 31.664 | 42 | −287.54832 |  | 0.1407 |
| VASP | r2scan+rvv10 (spin) | 600 | K1V1Po2 | 31.664 | 132 | −143.84037 | 0.020 | 0.0185 |
| VASP | r2scan+rvv10 (spin) | 500 | V5Po4 | 23.055 | 8 | −315.74397 |  | 0.7492 |
| VASP | r2scan+rvv10 (spin) | 600 | V5Po4 | 24.308 | 11 | −316.21429 | −0.085 | 0.0234 |
| VASP | r2scan+rvv10 | 500 | V5Po4 | 24.308 | 24 | −313.54005 |  | 1.9947 |
| VASP | r2scan+rvv10 (spin) | 500 | V5Po4 | 24.308 | 24 | −316.11948 |  | 0.0107 |
| VASP | r2scan+rvv10 (spin) | 500 | V5Po4 | 24.308 | 24 | −316.11948 |  | 0.0097 |
| VASP | r2scan+rvv10 (spin) | 500 | V5Po4 | 24.308 | 40 | −316.26274 |  | 0.7819 |
| VASP | r2scan+rvv10 (spin) | 500 | V10Po8 | 24.308 | 18 | −632.44389 |  | 0.2176 |
| VASP | r2scan+rvv10 (spin) | 500 | V5Po4 | 24.308 | 28 | −316.11908 |  | 0.0156 |
| VASP | r2scan+rvv10 (spin) | 500 | V10Po8 | 24.308 | 30 | −632.55826 |  | 0.6730 |
| VASP | r2scan+rvv10 (spin) | 600 | V5Po4 | 23.642 | 18 | −316.78819 | −0.001 | 0.0153 |
| VASP | r2scan+rvv10 (spin) | 600 | V5Po4 | 23.650 | 14 | −316.79388 | −0.006 | 0.0197 |
| VASP | r2scan+rvv10 | 600 | V5Po4 | 22.300 | 11 | −315.45747 | 0.010 | 0.0013 |
| VASP | r2scan+rvv10 (spin) | 600 | V5Po4 | 23.650 | 69 | −316.78882 | 0.064 | 0.0253 |
| VASP | r2scan+rvv10 (spin) | 500 | K2V2Po6 | 33.958 | 7 | −404.87680 |  | 0.4517 |
| VASP | r2scan+rvv10 (spin) | 600 | K2V2Po6 | 32.717 | 8 | −405.23785 | 0.009 | 0.0166 |
| VASP | r2scan+rvv10 | 500 | K2V2Po6 | 32.717 | 24 | −404.16465 |  | 0.2972 |
| VASP | r2scan+rvv10 (spin) | 500 | K2V2Po6 | 32.717 | 24 | −405.15030 |  | 0.0425 |
| VASP | r2scan+rvv10 (spin) | 500 | K2V2Po6 | 32.717 | 24 | −404.91821 |  | 0.0621 |
| VASP | r2scan+rvv10 (spin) | 500 | K4V4Po12 | 32.717 | 34 | −809.92981 |  | 0.2597 |
| VASP | r2scan+rvv10 (spin) | 500 | K2V2Po6 | 32.717 | 32 | −405.15174 |  | 0.0367 |
| VASP | r2scan+rvv10 (spin) | 500 | K4V4Po12 | 32.717 | 26 | −810.26936 |  | 0.0828 |
| VASP | r2scan+rvv10 (spin) | 500 | K2V2Po6 | 32.717 | 36 | −405.14448 |  | 0.0548 |
| VASP | r2scan+rvv10 (spin) | 600 | K4V4Po12 | 32.965 | 8 | −810.55321 | 0.020 | 0.0368 |
| VASP | r2scan+rvv10 (spin) | 600 | K4V4Po12 | 33.041 | 6 | −810.55074 | 0.029 | 0.0292 |
| VASP | r2scan+rvv10 (spin) | 600 | K2V2Po6 | 32.717 | 36 | −405.21633 | −0.007 | 0.0385 |
| VASP | r2scan+rvv10 (spin) | 600 | K4V4Po12 | 33.041 | 26 | −810.37039 | 0.088 | 0.0662 |
| VASP | r2scan+rvv10 (spin) | 500 | K4Po6 | 40.835 | 7 | −392.81614 |  | 0.0564 |
| VASP | r2scan+rvv10 | 600 | K4Po6 | 39.301 | 7 | −392.91292 | 0.012 | 0.0130 |
| VASP | r2scan+rvv10 | 600 | K4Po6 | 39.301 | 18 | −392.85990 | 0.020 | 0.0165 |
| VASP | r2scan+rvv10 (spin) | 500 | K12V2Po8 | 42.637 | 4 | −619.36108 |  | 0.1585 |
| VASP | r2scan+rvv10 (spin) | 600 | K12V2Po8 | 41.309 | 4 | −619.51946 | 0.001 | 0.0066 |
| VASP | r2scan+rvv10 | 500 | K12V2Po8 | 41.309 | 9 | −615.18913 |  | 0.3470 |
| VASP | r2scan+rvv10 (spin) | 500 | K12V2Po8 | 41.309 | 9 | −619.42788 |  | 0.0093 |
| VASP | r2scan+rvv10 (spin) | 500 | K12V2Po8 | 41.309 | 9 | −619.39047 |  | 0.0185 |
| VASP | r2scan+rvv10 (spin) | 600 | K12V2Po8 | 41.309 | 12 | −619.51356 | 0.014 | 0.0064 |
